# Thermal expansion and heat capacity: Ga2Sb5F21, polymorph S3

The nominal charges in Ga2Sb5F21 are Ga +3, Sb +3 and F -1.

Thermal expansion and heat capacity of polymorph S3, from harmonic phonons in the learned potential
| At 300 K | Value | Error bar | The bar covers |
| --- | --- | --- | --- |
| Volume expansion, first order (10⁻⁶/K) | 88.4 | ±7.5 | supercell, mesh and strain; the two theories; the potential against DFT |
| Volume expansion, quasi-harmonic over volume (10⁻⁶/K) | 94.8 | ±7.8 | the two theories; the fit's range; the potential against DFT |
| Grüneisen parameter, αBV/Cv | 0.69 | ±0.05 | supercell, mesh and strain; the two theories; the potential against DFT |
| Cp (J/(K mol of atoms)) | 21.42 | ±0.07 | supercell, mesh and strain; the expansion's bar |
| Vibrational entropy (J/(K mol of atoms)) | 27.19 | ±0.38 | supercell, mesh and strain; the potential against DFT |
| Static bulk modulus (GPa) | 18.2 | ±0.6 | supercell, mesh and strain; the potential against DFT |
| Bulk modulus, quasi-harmonic over volume (GPa) | 15.6 | ±0.6 | the fit's range; the potential against DFT |
| Cp (J/(g K)) | 0.523 | ±0.002 | supercell, mesh and strain; the expansion's bar |
| Debye temperature of the hot limit, from the mean square frequency (K) | 601 | not calculated | nothing |

Linear expansion of S3 at 300 K, to first order (10⁻⁶/K)
| Run | Along a | Along b | Along c | Least principal value | Middle | Greatest |
| --- | --- | --- | --- | --- | --- | --- |
| Main | 48.5 | 13.4 | 27.9 | −1.4 | 19.5 | 70.3 |
| Repeated with other settings | 48.6 | 8.5 | 27.0 | 4.3 | 27.6 | 53.5 |

Against temperature
| T (K) | Volume expansion, first order (10⁻⁶/K) | Volume expansion, quasi-harmonic over volume (10⁻⁶/K) | Cp, first order (J/(g K)) | Bulk modulus, quasi-harmonic over volume (GPa) |
| --- | --- | --- | --- | --- |
| 100 | 64.6 | 65.8 | 0.276 | 17.1 |
| 200 | 82.6 | 86.4 | 0.444 | 16.4 |
| 300 | 88.4 | 94.8 | 0.523 | 15.6 |
| 400 | 90.8 | 99.6 | 0.564 | 14.8 |

Sources of the error bar on the first-order volume expansion of S3, added in quadrature
| Source | Arithmetic | Change (10⁻⁶/K) |
| --- | --- | --- |
| supercell, mesh and strain | 85.45 − 88.42 | −2.97 |
| the two theories | 94.81 − 88.42 | 6.39 |
| the potential against DFT | 88.42 × (0.97²/0.97 − 1) | −2.65 |

Limits and warnings
No bar covers anharmonicity beyond the quasi-harmonic level or the functional's error. The test against DFT enters only as overall ratios of the forces in a fixed cell, and strains nothing, so the potential's error can be far over these bars, most of all in the bulk modulus.
With the force constants interpolated between the supercell's own wave vectors, S3 has imaginary modes down to 0.67i THz, which are left out of any sum that meets them. At q = (0, −1/5, 0) in the conventional cell's reciprocal axes, interpolation gives 0.67i THz, and a supercell that holds that wave vector gives 0.38 THz. So that mode is an artefact of the interpolation. False softness tends to overstate the atoms' thermal motion, and makes other values that hang on the lowest modes less sure.
In S3 46% of the rms force at 600 K isn't harmonic, so its values at that temperature and above are rough.
No separate long-range electric term is added to the phonons, so the splitting of longitudinal from transverse optical modes is missing at Γ and rough near it.
Values above room temperature assume that the phase survives.

Wall time and hardware
The relaxation and the phonons at rest, under strain and at each volume, with their tests, in the learned potential, for S3 (28 atoms in the cell): 73 s on one H100 and 20 CPU cores, both shared with up to five other calculations.
